# The sliding calculation for S7: Zn4HI7

Its self-consistent runs
| Program | Functional | Cutoff (eV) | Cell | Å³/atom | k-points | Energy (eV) | Pressure (GPa) | Largest force (eV/Å) |
| --- | --- | --- | --- | --- | --- | --- | --- | --- |
| VASP | r2scan+rvv10 | 600 | Zn8H2I14 | 33.798 | 11 | −429.18809 | −0.011 | 0.0107 |
| VASP | r2scan+rvv10 | 600 | Zn8H2I14 | 41.618 | 11 | −427.92020 | 0.351 | 1.2469 |
| VASP | r2scan+rvv10 | 600 | Zn8H2I14 | 34.540 | 11 | −429.16630 | −0.113 | 0.0542 |
| VASP | r2scan+rvv10 | 600 | Zn8H2I14 | 43.454 | 11 | −428.28413 | 0.068 | 0.3699 |
| VASP | r2scan+rvv10 | 600 | Zn8H2I14 | 45.043 | 11 | −428.33423 | −0.025 | 0.0785 |
| VASP | r2scan+rvv10 | 600 | Zn8H2I14 | 41.915 | 11 | −427.47328 | 0.493 | 2.7848 |
| VASP | r2scan+rvv10 | 600 | Zn8H2I14 | 44.187 | 11 | −428.09962 | 0.125 | 0.8302 |
| VASP | r2scan+rvv10 | 600 | Zn8H2I14 | 47.027 | 11 | −428.19781 | −0.027 | 0.1628 |
| VASP | r2scan+rvv10 | 600 | Zn8H2I14 | 46.394 | 11 | −428.20151 | −0.041 | 0.2329 |
| VASP | r2scan+rvv10 | 600 | Zn8H2I14 | 37.906 | 11 | −428.49663 | 0.096 | 0.3388 |
| VASP | r2scan+rvv10 | 600 | Zn8H2I14 | 38.970 | 11 | −428.60950 | 0.044 | 0.1237 |
| VASP | r2scan+rvv10 | 600 | Zn8H2I14 | 39.886 | 11 | −428.62377 | −0.041 | 0.0643 |
| VASP | r2scan+rvv10 | 600 | Zn8H2I14 | 36.718 | 11 | −428.28708 | 0.245 | 0.9990 |
| VASP | r2scan+rvv10 | 600 | Zn8H2I14 | 38.307 | 11 | −428.53013 | −0.002 | 0.4018 |
| VASP | r2scan+rvv10 | 600 | Zn8H2I14 | 39.128 | 11 | −428.54954 | −0.056 | 0.2430 |
| VASP | r2scan+rvv10 | 600 | Zn8H2I14 | 35.877 | 11 | −428.71070 | 0.137 | 0.2088 |
| VASP | r2scan+rvv10 | 600 | Zn8H2I14 | 36.768 | 11 | −428.77512 | 0.008 | 0.0800 |
| VASP | r2scan+rvv10 | 600 | Zn8H2I14 | 42.707 | 11 | −427.64264 | 0.408 | 1.3276 |
| VASP | r2scan+rvv10 | 600 | Zn8H2I14 | 44.810 | 11 | −428.16124 | 0.080 | 0.4085 |
| VASP | r2scan+rvv10 | 600 | Zn8H2I14 | 46.864 | 11 | −428.23648 | −0.020 | 0.1261 |
| VASP | r2scan+rvv10 | 600 | Zn8H2I14 | 39.886 | 11 | −428.24628 | 0.265 | 0.5547 |
| VASP | r2scan+rvv10 | 600 | Zn8H2I14 | 41.341 | 11 | −428.45252 | 0.047 | 0.1777 |
| VASP | r2scan+rvv10 | 600 | Zn8H2I14 | 42.350 | 11 | −428.47704 | 0.003 | 0.0798 |
| VASP | r2scan+rvv10 | 600 | Zn8H2I14 | 35.728 | 11 | −428.52906 | 0.233 | 0.2577 |
| VASP | r2scan+rvv10 | 600 | Zn8H2I14 | 37.045 | 11 | −428.67645 | 0.007 | 0.0926 |
| VASP | r2scan+rvv10 | 600 | Zn8H2I14 | 37.485 | 11 | −428.68281 | −0.043 | 0.0866 |
| VASP | r2scan+rvv10 | 600 | Zn8H2I14 | 37.906 | 11 | −428.25986 | 0.204 | 1.4183 |
| VASP | r2scan+rvv10 | 600 | Zn8H2I14 | 39.024 | 11 | −428.39428 | 0.069 | 0.9288 |
| VASP | r2scan+rvv10 | 600 | Zn8H2I14 | 41.143 | 11 | −428.44029 | −0.039 | 0.3703 |
| VASP | r2scan+rvv10 | 600 | Zn8H2I14 | 40.410 | 11 | −428.44474 | −0.013 | 0.5186 |
| VASP | r2scan+rvv10 | 600 | Zn8H2I14 | 36.471 | 11 | −428.68434 | 0.145 | 0.3569 |
| VASP | r2scan+rvv10 | 600 | Zn8H2I14 | 37.347 | 11 | −428.74941 | 0.015 | 0.2011 |
| VASP | r2scan+rvv10 | 600 | Zn8H2I14 | 37.817 | 11 | −428.75694 | −0.027 | 0.1481 |
| VASP | r2scan+rvv10 | 600 | Zn8H2I14 | 40.777 | 11 | −428.15481 | 0.261 | 0.8631 |
| VASP | r2scan+rvv10 | 600 | Zn8H2I14 | 42.128 | 11 | −428.34986 | 0.091 | 0.4455 |
| VASP | r2scan+rvv10 | 600 | Zn8H2I14 | 44.246 | 11 | −428.39669 | −0.040 | 0.1440 |
| VASP | r2scan+rvv10 | 600 | Zn8H2I14 | 43.504 | 11 | −428.40277 | −0.008 | 0.2145 |
| VASP | r2scan+rvv10 | 600 | Zn8H2I14 | 38.401 | 11 | −428.47441 | 0.199 | 0.5084 |
| VASP | r2scan+rvv10 | 600 | Zn8H2I14 | 39.510 | 11 | −428.58866 | 0.033 | 0.2539 |
| VASP | r2scan+rvv10 | 600 | Zn8H2I14 | 40.326 | 11 | −428.60620 | −0.034 | 0.1449 |
| VASP | r2scan+rvv10 | 600 | Zn8H2I14 | 40.925 | 11 | −427.93814 | 0.311 | 1.7181 |
| VASP | r2scan+rvv10 | 600 | Zn8H2I14 | 42.563 | 11 | −428.24536 | 0.084 | 0.7832 |
| VASP | r2scan+rvv10 | 600 | Zn8H2I14 | 45.226 | 11 | −428.31620 | −0.041 | 0.1787 |
| VASP | r2scan+rvv10 | 600 | Zn8H2I14 | 44.300 | 11 | −428.32399 | −0.017 | 0.3068 |
| VASP | r2scan+rvv10 | 600 | Zn8H2I14 | 39.886 | 11 | −428.28187 | 0.248 | 0.9380 |
| VASP | r2scan+rvv10 | 600 | Zn8H2I14 | 41.172 | 11 | −428.44996 | 0.069 | 0.4620 |
| VASP | r2scan+rvv10 | 600 | Zn8H2I14 | 42.667 | 11 | −428.48335 | −0.068 | 0.1714 |
| VASP | r2scan+rvv10 | 600 | Zn8H2I14 | 42.187 | 11 | −428.48512 | 0.023 | 0.2400 |
| VASP | r2scan+rvv10 | 600 | Zn8H2I14 | 37.559 | 11 | −428.17891 | 0.254 | 1.7722 |
| VASP | r2scan+rvv10 | 600 | Zn8H2I14 | 38.737 | 11 | −428.33301 | 0.117 | 1.1500 |
| VASP | r2scan+rvv10 | 600 | Zn8H2I14 | 39.415 | 11 | −428.37693 | 0.058 | 0.8789 |
| VASP | r2scan+rvv10 | 600 | Zn8H2I14 | 41.029 | 11 | −428.40099 | −0.039 | 0.4401 |
| VASP | r2scan+rvv10 | 600 | Zn8H2I14 | 40.514 | 11 | −428.40311 | −0.012 | 0.5526 |
| VASP | r2scan+rvv10 | 600 | Zn8H2I14 | 37.609 | 11 | −428.16392 | 0.340 | 0.5948 |
| VASP | r2scan+rvv10 | 600 | Zn8H2I14 | 39.346 | 11 | −428.46478 | 0.020 | 0.1702 |
| VASP | r2scan+rvv10 | 600 | Zn8H2I14 | 40.227 | 11 | −428.48868 | −0.067 | 0.0901 |
| VASP | r2scan+rvv10 | 600 | Zn8H2I14 | 40.232 | 11 | −428.09529 | 0.277 | 1.2751 |
| VASP | r2scan+rvv10 | 600 | Zn8H2I14 | 41.578 | 11 | −428.29462 | 0.093 | 0.6987 |
| VASP | r2scan+rvv10 | 600 | Zn8H2I14 | 44.211 | 11 | −428.35333 | −0.040 | 0.1749 |
| VASP | r2scan+rvv10 | 600 | Zn8H2I14 | 43.192 | 11 | −428.36254 | −0.015 | 0.3089 |
| VASP | r2scan+rvv10 | 600 | Zn8H2I14 | 39.638 | 11 | −427.99650 | 0.369 | 0.7609 |
| VASP | r2scan+rvv10 | 600 | Zn8H2I14 | 41.494 | 11 | −428.35961 | 0.051 | 0.2019 |
| VASP | r2scan+rvv10 | 600 | Zn8H2I14 | 42.731 | 11 | −428.39683 | −0.044 | 0.1037 |
| VASP | r2scan+rvv10 | 600 | Zn8H2I14 | 41.618 | 11 | −427.93756 | 0.321 | 1.0360 |
| VASP | r2scan+rvv10 | 600 | Zn8H2I14 | 43.320 | 11 | −428.26184 | 0.063 | 0.4269 |
| VASP | r2scan+rvv10 | 600 | Zn8H2I14 | 45.335 | 11 | −428.32518 | −0.027 | 0.1409 |
| VASP | r2scan+rvv10 | 600 | Zn8H2I14 | 44.929 | 11 | −428.32644 | 0.089 | 0.1756 |
| VASP | r2scan+rvv10 | 600 | Zn8H2I14 | 41.073 | 11 | −427.88957 | 0.385 | 1.4356 |
| VASP | r2scan+rvv10 | 600 | Zn8H2I14 | 42.944 | 11 | −428.27429 | 0.070 | 0.4668 |
| VASP | r2scan+rvv10 | 600 | Zn8H2I14 | 44.662 | 11 | −428.33080 | −0.027 | 0.1257 |
| VASP | r2scan+rvv10 | 600 | Zn8H2I14 | 34.986 | 11 | −428.78719 | 0.122 | 0.3847 |
| VASP | r2scan+rvv10 | 600 | Zn8H2I14 | 35.852 | 11 | −428.84455 | −0.037 | 0.2485 |
| VASP | r2scan+rvv10 | 600 | Zn8H2I14 | 34.936 | 11 | −428.91900 | 0.074 | 0.1910 |
| VASP | r2scan+rvv10 | 600 | Zn8H2I14 | 35.421 | 11 | −428.93615 | 0.006 | 0.1405 |
| VASP | r2scan+rvv10 | 600 | Zn8H2I14 | 40.133 | 11 | −428.25899 | 0.288 | 0.7119 |
| VASP | r2scan+rvv10 | 600 | Zn8H2I14 | 41.286 | 11 | −428.39406 | 0.194 | 0.4258 |
| VASP | r2scan+rvv10 | 600 | Zn8H2I14 | 41.959 | 11 | −428.42872 | 0.036 | 0.3064 |
| VASP | r2scan+rvv10 | 600 | Zn8H2I14 | 42.568 | 11 | −428.44058 | −0.002 | 0.2243 |
| VASP | r2scan+rvv10 | 600 | Zn8H2I14 | 36.273 | 11 | −428.37056 | 0.293 | 0.3304 |
| VASP | r2scan+rvv10 | 600 | Zn8H2I14 | 37.911 | 11 | −428.60683 | 0.046 | 0.0753 |
| VASP | r2scan+rvv10 | 600 | Zn8H2I14 | 38.490 | 11 | −428.61380 | −0.065 | 0.0645 |
| VASP | r2scan+rvv10 | 600 | Zn8H2I14 | 37.658 | 11 | −428.49783 | 0.205 | 0.4590 |
| VASP | r2scan+rvv10 | 600 | Zn8H2I14 | 38.713 | 11 | −428.59994 | 0.050 | 0.2399 |
| VASP | r2scan+rvv10 | 600 | Zn8H2I14 | 39.594 | 11 | −428.61599 | −0.029 | 0.1396 |
| VASP | r2scan+rvv10 | 600 | Zn8H2I14 | 38.401 | 11 | −428.16924 | 0.252 | 0.5508 |
| VASP | r2scan+rvv10 | 600 | Zn8H2I14 | 40.138 | 11 | −428.46920 | 0.018 | 0.1134 |
| VASP | r2scan+rvv10 | 600 | Zn8H2I14 | 40.950 | 11 | −428.48856 | −0.040 | 0.0675 |
| VASP | r2scan+rvv10 | 600 | Zn8H2I14 | 38.896 | 11 | −428.18691 | 0.244 | 1.4216 |
| VASP | r2scan+rvv10 | 600 | Zn8H2I14 | 40.044 | 11 | −428.33142 | 0.133 | 0.9065 |
| VASP | r2scan+rvv10 | 600 | Zn8H2I14 | 40.732 | 11 | −428.37573 | 0.027 | 0.6751 |
| VASP | r2scan+rvv10 | 600 | Zn8H2I14 | 41.796 | 11 | −428.39980 | −0.036 | 0.4145 |
| VASP | r2scan+rvv10 | 600 | Zn8H2I14 | 41.618 | 11 | −427.40191 | 0.456 | 2.8977 |
| VASP | r2scan+rvv10 | 600 | Zn8H2I14 | 43.914 | 11 | −428.06889 | 0.091 | 0.8710 |
| VASP | r2scan+rvv10 | 600 | Zn8H2I14 | 46.859 | 11 | −428.18485 | −0.026 | 0.1697 |
| VASP | r2scan+rvv10 | 600 | Zn8H2I14 | 46.315 | 11 | −428.18738 | −0.019 | 0.2274 |
| VASP | r2scan+rvv10 | 600 | Zn8H2I14 | 35.926 | 11 | −428.46670 | 0.218 | 0.7757 |
| VASP | r2scan+rvv10 | 600 | Zn8H2I14 | 37.243 | 11 | −428.62400 | 0.033 | 0.3771 |
| VASP | r2scan+rvv10 | 600 | Zn8H2I14 | 38.010 | 11 | −428.63699 | −0.039 | 0.2413 |
| VASP | r2scan+rvv10 | 600 | Zn8H2I14 | 43.251 | 11 | −427.56059 | 0.429 | 1.3117 |
| VASP | r2scan+rvv10 | 600 | Zn8H2I14 | 45.478 | 11 | −428.14242 | 0.113 | 0.3649 |
| VASP | r2scan+rvv10 | 600 | Zn8H2I14 | 47.537 | 11 | −428.21557 | −0.017 | 0.1170 |
| VASP | r2scan+rvv10 | 600 | Zn8H2I14 | 42.360 | 11 | −427.66668 | 0.416 | 1.5744 |
| VASP | r2scan+rvv10 | 600 | Zn8H2I14 | 44.538 | 11 | −428.20375 | 0.068 | 0.3516 |
| VASP | r2scan+rvv10 | 600 | Zn8H2I14 | 46.107 | 11 | −428.26269 | −0.021 | 0.0801 |
| VASP | r2scan+rvv10 | 600 | Zn8H2I14 | 40.529 | 11 | −427.91841 | 0.390 | 0.7503 |
| VASP | r2scan+rvv10 | 600 | Zn8H2I14 | 42.519 | 11 | −428.33357 | 0.046 | 0.1729 |
| VASP | r2scan+rvv10 | 600 | Zn8H2I14 | 43.593 | 11 | −428.36688 | 0.038 | 0.0762 |
| VASP | r2scan+rvv10 | 600 | Zn8H2I14 | 42.162 | 11 | −427.74620 | 0.364 | 1.1540 |
| VASP | r2scan+rvv10 | 600 | Zn8H2I14 | 44.102 | 11 | −428.18326 | 0.086 | 0.3935 |
| VASP | r2scan+rvv10 | 600 | Zn8H2I14 | 46.354 | 11 | −428.25924 | −0.006 | 0.1055 |
| VASP | r2scan+rvv10 | 600 | Zn8H2I14 | 38.945 | 11 | −428.44242 | 0.164 | 0.7343 |
| VASP | r2scan+rvv10 | 600 | Zn8H2I14 | 39.910 | 11 | −428.53469 | 0.060 | 0.4466 |
| VASP | r2scan+rvv10 | 600 | Zn8H2I14 | 41.123 | 11 | −428.55780 | 0.025 | 0.2194 |
| VASP | r2scan+rvv10 | 600 | Zn8H2I14 | 39.787 | 11 | −428.39818 | 0.203 | 0.5104 |
| VASP | r2scan+rvv10 | 600 | Zn8H2I14 | 40.786 | 11 | −428.49728 | 0.080 | 0.2711 |
| VASP | r2scan+rvv10 | 600 | Zn8H2I14 | 42.207 | 11 | −428.52414 | −0.027 | 0.1049 |
| VASP | r2scan+rvv10 | 600 | Zn8H2I14 | 41.796 | 11 | −428.52607 | −0.000 | 0.1323 |
| VASP | r2scan+rvv10 | 600 | Zn8H2I14 | 35.580 | 11 | −428.87884 | 0.093 | 0.0999 |
| VASP | r2scan+rvv10 | 600 | Zn8H2I14 | 36.129 | 11 | −428.90033 | 0.008 | 0.0702 |
| VASP | r2scan+rvv10 | 600 | Zn8H2I14 | 37.213 | 11 | −428.21719 | 0.263 | 0.9727 |
| VASP | r2scan+rvv10 | 600 | Zn8H2I14 | 38.916 | 11 | −428.49765 | −0.005 | 0.3502 |
| VASP | r2scan+rvv10 | 600 | Zn8H2I14 | 39.698 | 11 | −428.51908 | −0.069 | 0.2112 |
| VASP | r2scan+rvv10 | 600 | Zn8H2I14 | 42.360 | 11 | −427.45971 | 0.392 | 2.7499 |
| VASP | r2scan+rvv10 | 600 | Zn8H2I14 | 44.647 | 11 | −428.10349 | 0.256 | 0.7808 |
| VASP | r2scan+rvv10 | 600 | Zn8H2I14 | 45.622 | 11 | −428.17649 | 0.015 | 0.4435 |
| VASP | r2scan+rvv10 | 600 | Zn8H2I14 | 46.399 | 11 | −428.19699 | −0.008 | 0.2800 |
| VASP | r2scan+rvv10 | 600 | Zn8H2I14 | 46.859 | 11 | −428.20019 | −0.022 | 0.2134 |
| VASP | r2scan+rvv10 | 600 | Zn8H2I14 | 37.609 | 11 | −428.68606 | 0.142 | 0.1894 |
| VASP | r2scan+rvv10 | 600 | Zn8H2I14 | 38.366 | 11 | −428.73265 | 0.047 | 0.0744 |
| VASP | r2scan+rvv10 | 600 | Zn8H2I14 | 38.851 | 11 | −428.73781 | −0.005 | 0.0583 |
| VASP | r2scan+rvv10 | 600 | Zn8H2I14 | 36.431 | 11 | −428.91952 | −0.100 | 0.0612 |
| VASP | r2scan+rvv10 | 600 | Zn8H2I14 | 36.134 | 11 | −428.92076 | 0.017 | 0.0651 |
| VASP | r2scan+rvv10 | 600 | Zn8H2I14 | 39.361 | 11 | −428.73999 | −0.056 | 0.0825 |
| VASP | r2scan+rvv10 | 600 | Zn8H2I14 | 38.950 | 11 | −428.75088 | −0.031 | 0.0668 |
| VASP | r2scan+rvv10 | 600 | Zn8H2I14 | 41.920 | 11 | −428.58012 | 0.121 | 0.0930 |
| VASP | r2scan+rvv10 | 600 | Zn8H2I14 | 36.872 | 11 | −428.76639 | −0.007 | 0.0953 |
| VASP | r2scan+rvv10 | 600 | Zn8H2I14 | 44.479 | 11 | −428.32083 | −0.015 | 0.2135 |
| VASP | r2scan+rvv10 | 600 | Zn8H2I14 | 45.360 | 11 | −428.18248 | 0.004 | 0.3799 |
| VASP | r2scan+rvv10 | 600 | Zn8H2I14 | 45.612 | 11 | −428.18839 | 0.005 | 0.3287 |
| VASP | r2scan+rvv10 | 600 | Zn8H2I14 | 46.404 | 11 | −428.19514 | −0.030 | 0.2102 |
| VASP | r2scan+rvv10 | 600 | Zn8H2I14 | 46.325 | 11 | −428.17699 | −0.001 | 0.2987 |
| VASP | r2scan+rvv10 | 600 | Zn8H2I14 | 46.627 | 11 | −428.17534 | −0.009 | 0.2733 |
